# The removal of one atom for S1: CsNa5O3

Its self-consistent runs, the preliminary ones and those for corrections included. Energies and band edges depend on the cutoff and k-points, and different programs and functionals share no zero
| Program | Functional | Cutoff (eV) | Cell | Å³/atom | k-points | Energy (eV) | Pressure (GPa) | Largest force (eV/Å) |
| --- | --- | --- | --- | --- | --- | --- | --- | --- |
| VASP | r2scan+rvv10 | 600 | Cs4Na19O12 | 17.835 | 4 | −282.09236 | −3.496 | 0.2862 |
| VASP | r2scan+rvv10 (spin) | 600 | Cs4Na19O12 | 17.835 | 4 | −282.28203 | −3.458 | 0.3166 |
| VASP | r2scan+rvv10 (spin) | 600 | Cs4Na19O12 | 16.257 | 4 | −283.10867 | 0.009 | 0.0320 |
| VASP | r2scan+rvv10 | 600 | Cs4Na19O12 | 17.784 | 4 | −281.91895 | −3.302 | 0.2995 |
| VASP | r2scan+rvv10 (spin) | 600 | Cs4Na19O12 | 17.784 | 4 | −281.97734 | −3.295 | 0.3008 |
| VASP | r2scan+rvv10 (spin) | 600 | Cs4Na19O12 | 17.784 | 4 | −281.97736 | −3.292 | 0.3010 |
| VASP | r2scan+rvv10 (spin) | 600 | Cs4Na19O12 | 16.329 | 4 | −282.88100 | −0.011 | 0.0204 |
| VASP | r2scan+rvv10 (spin) | 600 | Cs4Na19O12 | 16.250 | 4 | −283.10125 | −0.009 | 0.0164 |
| VASP | r2scan+rvv10 (spin) | 600 | Cs4Na19O12 | 16.251 | 4 | −283.10840 | −0.009 | 0.0227 |
| VASP | r2scan+rvv10 (spin) | 600 | Cs4Na19O12 | 16.249 | 4 | −283.10828 | −0.012 | 0.0230 |
| VASP | r2scan+rvv10 (spin) | 600 | Cs4Na19O12 | 16.243 | 4 | −283.10913 | 0.001 | 0.0163 |
| VASP | r2scan+rvv10 (spin) | 600 | Cs4Na19O12 | 16.243 | 9 | −283.10905 | 0.082 | 0.0383 |
| VASP | r2scan+rvv10 | 600 | Cs4Na20O12 | 15.869 | 3 | −289.10949 | −0.000 | 0.0044 |
| VASP | r2scan+rvv10 | 600 | Cs4Na20O12 | 15.869 | 6 | −289.11747 | 0.086 | 0.0047 |
